# The filling of voids for S1: Ca2Sn5I2O6

Its self-consistent runs, the preliminary ones and those for corrections included. Energies and band edges depend on the cutoff and k-points, and different programs and functionals share no zero
| Program | Functional | Cutoff (eV) | Cell | Å³/atom | k-points | Energy (eV) | Pressure (GPa) | Largest force (eV/Å) |
| --- | --- | --- | --- | --- | --- | --- | --- | --- |
| VASP | r2scan+rvv10 (spin) | 500 | Ca4Sn10O12I4 | 23.556 | 6 | −509.03158 |  | 0.0432 |
| VASP | r2scan+rvv10 | 600 | Ca4Sn10O12I4 | 23.387 | 4 | −509.09665 | 0.062 | 0.0245 |
| VASP | r2scan+rvv10 (spin) | 500 | Ca4Sn10O12I4H2 | 22.435 | 6 | −515.62343 |  | 0.0797 |
| VASP | r2scan+rvv10 | 600 | Ca4Sn10O12I4H2 | 22.420 | 4 | −515.70151 | −0.046 | 0.0130 |
| VASP | r2scan+rvv10 (spin) | 500 | Ca4Sn10O12I4H2 | 21.122 | 6 | −514.75582 |  | 1.8919 |
| VASP | r2scan+rvv10 (spin) | 600 | Ca4Sn10O12I4H2 | 21.659 | 10 | −515.16796 | 0.032 | 0.0320 |
| VASP | r2scan+rvv10 (spin) | 500 | Ca4Sn10O12I4H2 | 22.420 | 6 | −515.63793 |  | 0.0659 |
| VASP | r2scan+rvv10 | 600 | Ca4Sn10O12I4H2 | 22.433 | 6 | −515.70400 | −0.004 | 0.0036 |
| VASP | r2scan+rvv10 | 600 | Ca4Sn10O12I4H2 | 22.386 | 19 | −515.70714 | 0.009 | 0.0116 |
| VASP | r2scan+rvv10 (spin) | 500 | Sn3I6 | 40.501 | 7 | −223.63138 |  | 0.0539 |
| VASP | r2scan+rvv10 | 600 | Sn3I6 | 38.610 | 6 | −223.70672 | 0.012 | 0.0155 |
| VASP | r2scan+rvv10 | 600 | Sn3I6 | 38.610 | 20 | −223.69230 | 0.028 | 0.0307 |
| VASP | r2scan+rvv10 (spin) | 500 | Sn2O4 | 12.091 | 15 | −83.33456 |  | 0.0493 |
| VASP | r2scan+rvv10 | 600 | Sn2O4 | 12.034 | 12 | −83.33603 | −0.226 | 0.0032 |
| VASP | r2scan+rvv10 | 600 | Sn2O4 | 12.034 | 42 | −83.34061 | −0.148 | 0.0051 |
| VASP | r2scan+rvv10 (spin) | 500 | Ca4Sn4O12 | 12.385 | 10 | −264.65195 |  | 0.0302 |
| VASP | r2scan+rvv10 | 600 | Ca4Sn4O12 | 12.273 | 8 | −264.67476 | −0.002 | 0.0057 |
| VASP | r2scan+rvv10 | 600 | Ca4Sn4O12 | 12.273 | 24 | −264.67769 | 0.000 | 0.0031 |
| VASP | r2scan+rvv10 (spin) | 500 | Ca2H2I2O2 | 21.177 | 13 | −106.61901 |  | 0.1478 |
| VASP | r2scan+rvv10 | 600 | Ca2H2I2O2 | 20.617 | 9 | −106.66570 | −0.035 | 0.0105 |
| VASP | r2scan+rvv10 | 600 | Ca2H2I2O2 | 20.617 | 40 | −106.66737 | −0.088 | 0.0102 |
| VASP | r2scan+rvv10 (spin) | 500 | Sn2I4 | 43.615 | 8 | −149.10186 |  | 0.0523 |
| VASP | r2scan+rvv10 | 600 | Sn2I4 | 40.947 | 8 | −149.15409 | 0.004 | 0.0024 |
| VASP | r2scan+rvv10 | 600 | Sn2I4 | 40.947 | 16 | −149.15922 | −0.000 | 0.0038 |
| VASP | r2scan+rvv10 | 600 | Ca4Sn10O12I4H2 | 22.386 | 10 | −515.70668 | −0.035 | 0.0113 |
